# The study of a defect for S1: Nb5Ag3Cl28

Its self-consistent runs, the preliminary ones and those for corrections included. Energies and band edges depend on the cutoff and k-points, and different programs and functionals share no zero. A gap that is reported also takes in k-points off these meshes
| Program | Functional | Cutoff (eV) | Cell | Å³/atom | k-points | Energy (eV) | Band edges on its mesh (eV) | Pressure (GPa) | Largest force (eV/Å) |
| --- | --- | --- | --- | --- | --- | --- | --- | --- | --- |
| Our DFT code | r2scan+rvv10 | 500 | Ag3Nb5Cl28 | 25.504 | 7 | −75986.77724 | 3.2308 4.8816 | −0.051 | 0.0404 |
| Our DFT code | r2scan+rvv10 | 500 | Ag3Nb5Cl28 | 25.455 | 7 | −75986.78264 | 3.2548 4.8846 | 0.000 | 0.0016 |
| Our DFT code | r2scan+rvv10 | 500 | Ag3Nb5Cl28 | 25.455 | 26 | −75986.78270 | 3.2458 4.8730 | 0.001 | 0.0017 |
| Our DFT code | r2scan (the frozen core as stored) | 500 | Ag3Nb5Cl28 | 25.455 | 7 | −76017.54216 | 3.2558 4.8876 | 0.786 | 0.0456 |
| Our DFT code | r2scan (the frozen core as stored) | 500 | Ag3Nb5Cl28 | 25.455 | 26 | −76017.54222 | 3.2469 4.8767 | 0.786 | 0.0456 |
| Our DFT code | r2scan (the frozen core as stored) | 500 | Ag3Nb5Cl28 | 25.455 | 26 | −76017.54222 | 3.2469 4.8767 |  |  |
| Our DFT code | hse06 (the frozen core as stored) | 500 | Ag3Nb5Cl28 | 25.455 | 4 | −75838.42036 | 2.6458 5.1730 |  |  |
| Our DFT code | r2scan (the frozen core as stored) | 500 | Ag3Nb5Cl28 | 25.455 | 14 | −76017.54222 | 3.2573 4.8767 | 0.786 | 0.0456 |
| VASP | r2scan | 330 | Ag3Nb5Cl28 | 25.455 | 14 | −404.07737 |  | 1.418 | 0.2122 |
| VASP | r2scan+rvv10 | 330 | Ag3Nb5Cl28 | 25.455 | 14 | −396.04170 |  | 0.657 | 0.2522 |
| Our DFT code | r2scan | 500 | Ag3Nb5Cl28 | 25.455 | 7 | −76017.55813 | 3.2620 4.8941 | 0.821 | 0.0365 |
| Our DFT code | r2scan | 500 | Ag3Nb5Cl28 | 25.455 | 26 | −76017.55818 | 3.2530 4.8831 | 0.821 | 0.0365 |
| Our DFT code | r2scan | 500 | Ag3Nb5Cl28 | 25.455 | 7 | −76017.55813 | 3.2620 4.8941 |  |  |
| Our DFT code | r2scan | 500 | Ag3Nb5Cl28 | 25.455 | 10 | −76017.55812 | 3.2620 4.8832 |  |  |
| VASP | r2scan+rvv10 | 330 | Ag1 | 17.278 | 104 | −21.04334 |  | −2.380 | 0.0000 |
| VASP | r2scan+rvv10 | 330 | Nb1 | 18.044 | 104 | −24.53691 |  | 1.638 | 0.0000 |
| Our DFT code | r2scan+rvv10 (spin) | 500 | Ag1Cl1 | 21.444 | 16 | −8686.32911 | 7.6884 9.1034 | −1.592 | 0.0000 |
| Our DFT code | r2scan+rvv10 | 500 | Ag1Cl1 | 20.750 | 10 | −8686.33446 | 8.1043 9.6747 | 0.123 | 0.0000 |
| Our DFT code | r2scan+rvv10 | 500 | Ag1Cl1 | 20.750 | 45 | −8686.33622 | 8.2573 9.6741 | 0.096 | 0.0000 |
| Our DFT code | r2scan+rvv10 (spin) | 500 | Nb6Cl30 | 30.411 | 5 | −59912.92967 | 0.4657 2.9924 | −0.778 | 0.1306 |
| Our DFT code | r2scan+rvv10 | 500 | Nb6Cl30 | 25.969 | 5 | −59913.58807 | 2.0011 4.4513 | −0.007 | 0.0087 |
| Our DFT code | r2scan+rvv10 | 500 | Nb6Cl30 | 25.969 | 5 | −59913.58807 | 2.0011 4.4514 | −0.007 | 0.0087 |
| Our DFT code | r2scan+rvv10 | 500 | Nb6Cl30 | 25.969 | 18 | −59913.58890 | 2.0010 4.4514 | −0.008 | 0.0086 |
| Our DFT code | r2scan+rvv10 (spin) | 500 | Ag5Cl6 | 22.174 | 15 | −44515.05994 |  | −1.406 | 0.0871 |
| Our DFT code | r2scan+rvv10 | 500 | Ag5Cl6 | 21.393 | 24 | −44515.06865 |  | 0.059 | 0.0316 |
| Our DFT code | r2scan+rvv10 (spin) | 420 | Ag5Cl6 | 21.393 | 30 | −44515.04355 |  | 0.056 | 0.0263 |
| Our DFT code | r2scan+rvv10 | 420 | Ag5Cl6 | 21.393 | 30 | −44515.04355 |  | 0.055 | 0.0260 |
| Our DFT code | r2scan+rvv10 | 500 | Ag5Cl6 | 21.393 | 129 | −44515.06819 |  | 0.062 | 0.0360 |
| Our DFT code | r2scan+rvv10 (spin) | 420 | Ag5Cl6 | 21.393 | 30 | −44515.01133 |  | 0.144 | 0.0248 |
| Our DFT code | r2scan+rvv10 (spin) | 500 | Ag7Cl8 | 21.965 | 4 | −61887.70099 |  | −1.790 | 0.0098 |
| Our DFT code | r2scan+rvv10 | 500 | Ag7Cl8 | 21.161 | 8 | −61887.73423 |  | −0.019 | 0.0003 |
| Our DFT code | r2scan+rvv10 (spin) | 420 | Ag7Cl8 | 21.161 | 8 | −61887.69752 |  | −0.024 | 0.0000 |
| Our DFT code | r2scan+rvv10 | 420 | Ag7Cl8 | 21.161 | 8 | −61887.69753 |  | −0.025 | 0.0012 |
| Our DFT code | r2scan+rvv10 (spin) | 420 | Ag7Cl8 | 21.161 | 8 | −61887.69752 |  | −0.023 | 0.0000 |
| Our DFT code | r2scan+rvv10 (spin) | 420 | Ag7Cl8 | 21.161 | 13 | −61887.69753 |  | −0.023 | 0.0009 |
| Our DFT code | r2scan+rvv10 (spin) | 420 | Ag7Cl8 | 21.161 | 13 | −61887.69753 |  | −0.022 | 0.0003 |
| Our DFT code | r2scan+rvv10 | 500 | Ag7Cl8 | 21.161 | 20 | −61887.70993 |  | 0.029 | 0.0069 |

Its other runs
| Program | Run | Functional | Cutoff or basis | Atoms | k-mesh | Charge | Energy (eV) | Levels round the gap (eV) |
| --- | --- | --- | --- | --- | --- | --- | --- | --- |
| VASP | supercell | pbesol | 300 eV | 72 | one point |  | −317.06890 | 0.902 0.927 2.223 2.227 |
| VASP | supercell | pbesol | 300 eV | 71 | one point | +1 | −315.17626 | 0.904 0.967 1.673 1.851 |
| VASP | supercell | pbesol | 300 eV | 71 | one point | +1 | −315.28417 | 0.902 0.942 1.663 1.927 |
| VASP | supercell | pbesol | 300 eV | 71 | one point | +1 | −315.42159 | 0.800 0.835 2.159 2.212 |
| VASP | supercell | pbesol | 300 eV | 71 | one point | -1 | −310.94622 | 0.820 2.293 2.323 2.342 |
| VASP | supercell | pbesol | 300 eV | 71 | one point | -1 | −310.93619 | 0.820 2.295 2.322 2.342 |
| VASP | supercell | pbesol | 300 eV | 71 | one point | -1 | −310.94971 | 0.817 2.288 2.318 2.338 |
| VASP | supercell | pbesol | 300 eV | 71 | one point |  | −313.25017 | 0.821 2.188 2.228 2.234; 0.783 0.822 2.291 2.309 |
| VASP | supercell | pbesol | 300 eV | 71 | one point |  | −313.25426 | 0.825 2.188 2.230 2.234; 0.782 0.826 2.292 2.310 |
| VASP | supercell | r2scan+rvv10 | 330 eV | 72 | one point |  | −792.11455 | 0.582 0.596 2.177 2.184 |
| VASP | supercell | r2scan+rvv10 | 330 eV | 71 | one point | +1 | −786.06603 | 0.484 0.552 2.120 2.159 |
| VASP | supercell | r2scan+rvv10 | 330 eV | 71 | one point |  | −783.96709 | 0.529 2.077 2.123 2.128; 0.460 0.528 2.243 2.274 |
| VASP | supercell distorted for a carrier | pbesol | 300 eV | 71 | one point | +1 | −315.24857 | 0.801 0.863 1.827 1.972 |
| VASP | supercell distorted for a carrier | r2scan+rvv10 | 330 eV | 71 | one point | +1 | −785.84096 | 0.492 0.577 1.702 1.825 |
| VASP | supercell | pbesol | 300 eV | 71 | one point | +1 | −315.42820 | 0.803 0.839 2.157 2.215 |
| VASP | supercell | pbesol | 300 eV | 72 | one point |  | −317.06298 | 0.911 0.936 2.216 2.230 |
